# Phonons of AlP2NO5 in DFT: Al5N3P2O12

Calculated with VASP (r²SCAN+rVV10) and phonopy.

## The displacements

| Run | Atom | Displacement (Å) | Energy above the undisplaced cell (meV) | Restoring force over displacement (eV/Å²) | Electronic steps |
| --- | --- | --- | --- | --- | --- |
| 1 | N 1 | −0.0141 −0.0026 −0.0140 | 3.56 | 18.301 | 10 |
| 2 | N 1 | −0.0090 −0.0115 0.0137 | 3.32 | 17.072 | 10 |
| 3 | N 1 | −0.0145 0.0138 0.0000 | 13.00 | 64.655 | 10 |
| 4 | O 9 | −0.0141 −0.0026 −0.0140 | 2.40 | 12.161 | 10 |
| 5 | O 9 | −0.0090 −0.0115 0.0137 | 8.80 | 45.032 | 10 |
| 6 | O 9 | −0.0145 0.0138 0.0000 | 3.19 | 15.671 | 10 |
| 7 | O 13 | −0.0141 −0.0026 −0.0140 | 8.13 | 38.793 | 10 |
| 8 | O 13 | −0.0090 −0.0115 0.0137 | 3.12 | 15.523 | 10 |
| 9 | O 13 | −0.0145 0.0138 0.0000 | 3.68 | 18.792 | 10 |
| 10 | O 17 | −0.0141 −0.0026 −0.0140 | 9.92 | 49.706 | 10 |
| 11 | O 17 | −0.0090 −0.0115 0.0137 | 4.24 | 20.881 | 10 |
| 12 | O 17 | −0.0145 0.0138 0.0000 | 2.05 | 10.448 | 10 |
| 13 | O 21 | −0.0141 −0.0026 −0.0140 | 2.53 | 12.795 | 10 |
| 14 | O 21 | −0.0090 −0.0115 0.0137 | 4.19 | 21.977 | 10 |
| 15 | O 21 | −0.0145 0.0138 0.0000 | 10.84 | 53.671 | 10 |
| 16 | O 29 | −0.0141 −0.0026 −0.0140 | 3.35 | 17.192 | 10 |
| 17 | O 29 | −0.0090 −0.0115 0.0137 | 9.47 | 46.400 | 10 |
| 18 | O 29 | −0.0145 0.0138 0.0000 | 1.98 | 9.386 | 10 |
| 19 | Al 49 | −0.0141 −0.0026 −0.0140 | 5.72 | 28.882 | 10 |
| 20 | Al 49 | −0.0090 −0.0115 0.0137 | 5.82 | 29.224 | 10 |
| 21 | Al 49 | −0.0145 0.0138 0.0000 | 5.83 | 28.520 | 10 |
| 22 | P 57 | −0.0141 −0.0026 −0.0140 | 10.77 | 54.759 | 10 |
| 23 | P 57 | −0.0090 −0.0115 0.0137 | 13.37 | 67.392 | 10 |
| 24 | P 57 | −0.0145 0.0138 0.0000 | 14.36 | 72.190 | 10 |
| 25 | P 61 | −0.0141 −0.0026 −0.0140 | 11.59 | 58.081 | 10 |
| 26 | P 61 | −0.0090 −0.0115 0.0137 | 13.09 | 65.407 | 10 |
| 27 | P 61 | −0.0145 0.0138 0.0000 | 12.30 | 62.774 | 10 |
| 28 | N 1 | 0.0141 0.0026 0.0140 | 3.69 | 17.944 | 10 |
| 29 | N 1 | 0.0090 0.0115 −0.0137 | 3.47 | 16.852 | 10 |
| 30 | N 1 | 0.0145 −0.0138 −0.0000 | 13.03 | 65.556 | 10 |
| 31 | O 9 | 0.0141 0.0026 0.0140 | 2.46 | 12.105 | 10 |
| 32 | O 9 | 0.0090 0.0115 −0.0137 | 9.86 | 48.197 | 10 |
| 33 | O 9 | 0.0145 −0.0138 −0.0000 | 3.03 | 15.388 | 10 |
| 34 | O 13 | 0.0141 0.0026 0.0140 | 7.34 | 38.583 | 10 |
| 35 | O 13 | 0.0090 0.0115 −0.0137 | 3.07 | 15.426 | 10 |
| 36 | O 13 | 0.0145 −0.0138 −0.0000 | 3.78 | 18.489 | 10 |
| 37 | O 17 | 0.0141 0.0026 0.0140 | 9.90 | 49.259 | 10 |
| 38 | O 17 | 0.0090 0.0115 −0.0137 | 4.26 | 21.584 | 10 |
| 39 | O 17 | 0.0145 −0.0138 −0.0000 | 2.15 | 10.522 | 10 |
| 40 | O 21 | 0.0141 0.0026 0.0140 | 2.59 | 12.779 | 10 |
| 41 | O 21 | 0.0090 0.0115 −0.0137 | 4.43 | 21.144 | 10 |
| 42 | O 21 | 0.0145 −0.0138 −0.0000 | 10.85 | 54.642 | 10 |
| 43 | O 29 | 0.0141 0.0026 0.0140 | 3.45 | 16.795 | 10 |
| 44 | O 29 | 0.0090 0.0115 −0.0137 | 9.40 | 47.857 | 10 |
| 45 | O 29 | 0.0145 −0.0138 −0.0000 | 1.77 | 9.325 | 10 |
| 46 | Al 49 | 0.0141 0.0026 0.0140 | 5.43 | 26.738 | 10 |
| 47 | Al 49 | 0.0090 0.0115 −0.0137 | 5.75 | 28.460 | 10 |
| 48 | Al 49 | 0.0145 −0.0138 −0.0000 | 6.08 | 30.916 | 10 |
| 49 | P 57 | 0.0141 0.0026 0.0140 | 10.96 | 53.887 | 10 |
| 50 | P 57 | 0.0090 0.0115 −0.0137 | 13.22 | 65.565 | 10 |
| 51 | P 57 | 0.0145 −0.0138 −0.0000 | 14.37 | 71.458 | 10 |
| 52 | P 61 | 0.0141 0.0026 0.0140 | 11.48 | 57.337 | 10 |
| 53 | P 61 | 0.0090 0.0115 −0.0137 | 12.47 | 62.435 | 10 |
| 54 | P 61 | 0.0145 −0.0138 −0.0000 | 12.29 | 60.225 | 10 |

## The run that the report quotes

```
DAV:   4    -0.668508662221E+03    0.28759E-01   -0.10490E-01   816   0.185E+00    0.595E-01
DAV:   5    -0.668510737006E+03   -0.20748E-02   -0.50119E-02   840   0.821E-01    0.322E-01
DAV:   6    -0.668509122722E+03    0.16143E-02   -0.74658E-03   824   0.528E-01    0.147E-01
DAV:   7    -0.668509277928E+03   -0.15521E-03   -0.30537E-03   824   0.203E-01    0.941E-02
DAV:   8    -0.668509210740E+03    0.67187E-04   -0.32402E-04   808   0.127E-01    0.557E-02
DAV:   9    -0.668509177372E+03    0.33368E-04   -0.21427E-04   792   0.554E-02    0.139E-02
DAV:  10    -0.668509176054E+03    0.13178E-05   -0.17129E-05   640   0.188E-02
   1 F= -.66850918E+03 E0= -.66850918E+03  d E =-.607739E-20
```

```
  FREE ENERGIE OF THE ION-ELECTRON SYSTEM (eV)
  ---------------------------------------------------
  free  energy   TOTEN  =      -668.50917605 eV

  energy  without entropy=     -668.50917605  energy(sigma->0) =     -668.50917605
 POSITION                                       TOTAL-FORCE (eV/Angst)
 -----------------------------------------------------------------------------------
     -5.15832     -0.80811      1.81040         1.096266     -0.727109     -0.409914
     -7.31585     -2.09696     -4.90813        -0.019423     -0.006754     -0.001745
    -14.36620     -0.82390      1.80519        -0.006943     -0.005093      0.001173
     -9.75502     -0.82291      1.80779        -0.018065     -0.005453     -0.000740
     -4.07852      0.81992     -1.81557         0.009261      0.000676     -0.000094
    -11.12888      2.09297      4.89775        -0.000879      0.009868      0.001400
    -13.30088      0.81792     -1.82076         0.001561      0.014225      0.006843
     -8.68970      0.81892     -1.81817         0.002938      0.008099     -0.000326
     -9.26830     -3.39167      1.84720        -0.016091     -0.024038      0.008321
     -4.65712     -3.39067      1.84979        -0.004212      0.068749      0.016449
     -7.27314      3.50368      1.85992        -0.010252      0.000324      0.006249
     -9.44514      2.22863     -4.85859        -0.008254     -0.015291      0.008848
     -7.45563     -1.78923      1.34959        -0.041367     -0.016170      0.006430
     -2.84445     -1.78823      1.35218        -0.079587      0.026650      0.025138
    -12.24365      3.83007     -5.35880         0.005632      0.015422      0.017455
    -12.06681     -1.79022      1.34699         0.005342      0.014594      0.016695
    -13.86613      2.20755      0.32366         0.005766      0.006374      0.007827
     -9.25495      2.20855      0.32626        -0.007978      0.009788     -0.005155
     -4.64377      2.20954      0.32885         0.004387      0.003014     -0.002474
    -11.25012     -4.68680      0.31353        -0.001237      0.001099     -0.001458
     -9.15701     -6.18247      1.53681        -0.005441     -0.009094      0.004482
    -11.77302      0.71188      1.54694        -0.010261      0.006582      0.002473
     -7.16184      0.71288      1.54953        -0.104603      0.064733      0.003482
     -9.33385     -0.56217     -5.16898        -0.004606     -0.024601      0.002446
    -13.80096     -2.21353     -0.33923         0.000731     -0.001625      0.007402
     -9.18978     -2.21253     -0.33664        -0.006179     -0.004355     -0.011483
     -4.57860     -2.21154     -0.33404         0.007062      0.021028      0.053099
     -7.19461      4.68281     -0.32391        -0.003039      0.000903      0.001335
     -7.00593     -0.72318      3.58084        -0.049829     -0.011541      0.047733
     -9.17793     -1.99823     -3.13767        -0.000266     -0.008590     -0.022623
    -11.79394      4.89612     -3.12755         0.001804     -0.003518     -0.001395
    -11.61711     -0.72417      3.57824        -0.000450     -0.000869     -0.005618
    -11.28288     -0.71686     -1.55991         0.007351      0.006719     -0.002215
     -6.67170     -0.71587     -1.55732         0.008519      0.001113     -0.005625
     -9.28771      6.17848     -1.54719         0.004190      0.004189     -0.000802
     -9.11088      0.55819      5.15860        -0.001297      0.014099     -0.000210
    -11.17159     -3.50767     -1.87030         0.010046      0.014817     -0.012955
    -13.78760      3.38668     -1.86017         0.012865      0.020796     -0.005799
     -9.17642      3.38768     -1.85758         0.007465      0.018188     -0.007424
     -8.99958     -2.23262      4.84821         0.004676      0.006571     -0.004273
     -6.20107     -3.83406      5.34842        -0.008167     -0.015089     -0.016720
    -15.60027      1.78424     -1.36256        -0.007470     -0.009864     -0.014082
    -10.98909      1.78524     -1.35997        -0.007673     -0.008968     -0.012759
     -6.37791      1.78624     -1.35737        -0.009510     -0.015815     -0.019368
     -6.65078     -4.90011      3.11717         0.001803      0.004021      0.003998
     -9.26679      1.99424      3.12729        -0.012152      0.009462      0.014527
    -11.43880      0.71919     -3.59122         0.001179      0.009903      0.015910
     -6.82762      0.72019     -3.58862        -0.004322      0.000439      0.006696
    -12.85601      2.05766      1.72769        -0.020916     -0.030133     -0.000774
     -8.24483      2.05866      1.73029         0.026532     -0.042457     -0.001749
    -10.41683      0.78361     -4.98823        -0.016167      0.001018      0.001537
    -10.24000     -4.83669      1.71756         0.003662      0.005361      0.001010
     -8.02789     -0.78759      4.97785         0.012990      0.002728     -0.025423
    -10.19989     -2.06264     -1.74067        -0.004461      0.007607      0.016340
     -5.58871     -2.06165     -1.73807        -0.020215      0.009835     -0.018574
     -8.20473      4.83270     -1.72794         0.004852      0.000009     -0.005528
     -6.66718     -0.60983      2.10552        -0.557150      0.133138      0.096650
     -8.83918     -1.88488     -4.61299         0.031131      0.042780      0.022225
    -11.45520      5.00947     -4.60286        -0.000697     -0.002963     -0.009060
    -11.27836     -0.61083      2.10292         0.010533     -0.012744     -0.004591
     -9.02026     -2.05320      1.16686         0.030438      0.020037      0.009253
     -4.40908     -2.05221      1.16945        -0.291787      0.443083      0.195917
     -7.02509      4.84214      1.17958         0.008813     -0.005493     -0.002359
    -13.63144     -2.05420      1.16426        -0.000412      0.008172     -0.007096
    -11.41964     -4.84613     -1.18996         0.002465     -0.012998      0.003819
    -14.03565      2.04822     -1.17983         0.001838     -0.023807     -0.006849
     -9.42447      2.04922     -1.17724         0.005876     -0.018547      0.003478
     -4.81329      2.05021     -1.17464        -0.001589     -0.000449      0.005464
     -6.98953     -5.01346      4.59248        -0.000005      0.010558      0.005573
     -9.60554      1.88090      4.60261         0.014585     -0.006836     -0.000789
    -11.77755      0.60584     -2.11590         0.003063     -0.004376     -0.010202
     -7.16636      0.60684     -2.11330         0.007330      0.007871      0.010577
 -----------------------------------------------------------------------------------
    total drift:                                0.000153     -0.000174      0.000034
```

## Frequencies at the wave vectors that the supercell holds, in THz

(0.500, 0.000, 0.500): 2.39 2.84 2.91 3.17 3.72 4.00 4.13 5.10 5.62 5.85 5.87 6.32 7.57 7.81 8.58 9.01 9.28 9.55 11.47 11.58 12.62 12.85 13.07 13.13 13.43 13.92 14.09 14.29 14.56 14.60 15.21 15.89 18.26 18.67 20.25 20.68 21.59 22.15 23.26 23.73 25.93 25.95 29.68 29.90 33.81 33.81 34.11 34.52 34.82 35.70 36.61 37.02 39.87 40.22

(−0.250, 0.500, 0.250): 2.50 2.81 3.03 3.39 3.99 4.31 4.63 5.18 5.50 5.89 6.12 6.24 6.94 7.63 7.89 8.30 9.07 9.62 10.58 11.64 12.16 12.39 12.60 12.87 13.17 13.41 14.08 14.13 14.49 16.20 17.10 17.58 18.13 18.87 19.60 21.17 21.43 21.75 22.70 22.82 25.98 26.17 29.31 29.65 33.43 33.63 33.96 34.61 35.86 35.96 36.06 37.80 39.50 40.32
